# More states and competing phases in DFT: Zr2Si3Se9O

DFT here is VASP in r²SCAN+rVV10.

ZrSe3, as DFT relaxed it:
P21/m; a 5.435, b 3.769, c 9.501, α 90.0, β 97.5, γ 90.0
Zr 2e 0.286 0.750 0.657
Se 2e 0.114 0.250 0.833
Se 2e 0.545 0.250 0.826
Se 2e 0.237 0.250 0.446
Zr has 8 Se at 2.74–2.89 Å; Se–Se contacts of 2.35 Å.

The relaxation of ZrSe3 on the coarser k-mesh, printed by the script:
step   energy/eV  volume/Å³  force/(eV/Å)  pressure/GPa  cycles
   1  -143.53912    208.405        0.2399        -1.313       9
   2  -143.57685    204.249        0.2497        -1.106      11
   3  -143.62797    197.544        0.2215        -0.726      10
   4  -143.66788    189.091        0.1515         0.515      10
   5  -143.67279    190.891        0.0783          0.18      11
   6  -143.67376    190.667        0.0183        -0.056      12
   7  -143.67392    190.349        0.0038         0.026      12
   8   -143.5757    190.349        0.2512          0.17      10
   9  -143.57537    194.175        0.2502         -0.39      11
  10  -143.60407    192.605        0.0624         0.039      11
  11  -143.58766    194.193        0.1395        -0.121      10
  12  -143.60832    193.087        0.0217         0.052      10
  13   -143.6085    192.939        0.0048         0.019      11

VASP's OSZICAR for ZrSe3, on the final 6×4×3 k-mesh:
       N       E                     dE             d eps       ncg     rms          rms(c)
DAV:   1    -0.143656174350E+03   -0.14366E+03   -0.30935E+00  2648   0.911E+00    0.154E+00
DAV:   2    -0.143597794041E+03    0.58380E-01   -0.12008E-01  3728   0.264E+00    0.667E-01
DAV:   3    -0.143592187671E+03    0.56064E-02   -0.38216E-02  3028   0.985E-01    0.258E-01
DAV:   4    -0.143592433087E+03   -0.24542E-03   -0.71133E-03  3584   0.463E-01    0.971E-02
DAV:   5    -0.143592583242E+03   -0.15015E-03   -0.30617E-04  3228   0.122E-01    0.279E-02
DAV:   6    -0.143592593448E+03   -0.10206E-04   -0.10373E-04  3240   0.571E-02    0.101E-02
DAV:   7    -0.143592592384E+03    0.10646E-05   -0.15004E-05  3148   0.245E-02
   1 F= -.14359259E+03 E0= -.14359259E+03  d E =-.908296E-11
